# Thermal conductivity of the lattice: Ti6Sn2PbBr36, polymorph S293

The nominal charges in Ti6Sn2PbBr36 are Ti +4, Sn +4, Pb +4 and Br -1.

Thermal conductivity of the lattice of polymorph S293, from three-phonon and isotope scattering in the learned potential (phono3py, relaxation times, with the terms between branches)
| T (K) | Mean over directions (W/(m K)) | Share from coherence between branches |
| --- | --- | --- |
| 100 | 0.216 | 39% |
| 200 | 0.174 | 59% |
| 300 | 0.162 | 69% |
| 600 | 0.149 | 80% |
| 900 | 0.146 | 85% |

At 300 K, in W/(m K)
| Mean | Error bar | Along a | Along b | Along c | Mean with 30 nm grains |
| --- | --- | --- | --- | --- | --- |
| 0.16 | ±0.03 | 0.154 | 0.186 | 0.151 | 0.155 |

Sources of the error bar of S293, added in quadrature
| Source | Arithmetic | Change (W/(m K)) |
| --- | --- | --- |
| Mesh, carried on to an endless one | (0.162 − 0.152)/(∛(72/32) − 1) | 0.032 |
| Range of the constants | 0.157 − 0.152 | 0.005 |

Diffusivity κ/C and effusivity √(κC) of S293, from the mean conductivity and the harmonic heat capacity
| T (K) | κ (W/(m K)) | C (MJ/(m³ K)) | Diffusivity (mm²/s) | Effusivity (W √s/(m² K)) |
| --- | --- | --- | --- | --- |
| 100 | 0.216 | 0.902 | 0.240 | 440 |
| 300 | 0.162 | 1.13 | 0.143 | 430 |
| 600 | 0.149 | 1.18 | 0.127 | 420 |

The modes of S293 at 300 K, with medians weighted by the heat carried as particles
| Median frequency (THz) | Speed (km/s) | Lifetime (ps) | Mean free path (nm) |
| --- | --- | --- | --- |
| 0.5 | 0.79 | 3.6 | 2.9 |

Anharmonicity of S293
| T (K) | Width ÷ frequency, capped at 100%, mean by heat capacity | Heat capacity in overdamped modes | Anharmonic share of the rms force |
| --- | --- | --- | --- |
| 100 | 2.1% | 0.0% | 22% |
| 300 | 5.2% | 0.0% | 41% |
| 600 | 10.1% | 0.0% | 57% |

Limits and warnings
The bar is the mean's alone, and covers the mesh and the range of the third-order constants, but those constants weren't tested against DFT for S293. It doesn't cover the harmonic supercell's size, four-phonon scattering, the shift of frequencies with temperature or defects, which may matter more.
The formula for the coherence counts beating within one layer, chain or molecular unit as flow, even where no force joins that unit to the next. So it can overstate the conductivity across weak bonds, and with it the mean, which the bar doesn't cover.
The value of S293 at 300 K is finite only because the isotopes' width, which is overstated in its flat branches, stops modes that have almost no three-phonon decay. In a real crystal four-phonon scattering would limit them too.
In S293 41% of the rms force at 300 K isn't harmonic, so its values at that temperature and above are rough.
No separate long-range electric term is added to the phonons, so the splitting of longitudinal from transverse optical modes is missing at Γ and rough near it.
The values are for a perfect crystal, and assume that the phase survives at each temperature.

Wall time and hardware
The test of anharmonicity, the third-order constants and phono3py's three runs, in the learned potential, for S293 (45 atoms in the cell): 362 s on one H100 and 20 CPU cores, both shared with up to five other calculations.






Further known sources of error: the Lorentzian lines, which overstate the terms between branches.